# A search for the first reaction for S9: Ra2HoIn2I13

Its self-consistent runs, the preliminary ones and those for corrections included. Energies and band edges depend on the cutoff and k-points, and different programs and functionals share no zero
| Program | Functional | Cutoff (eV) | Cell | Å³/atom | k-points | Energy (eV) | Pressure (GPa) | Largest force (eV/Å) |
| --- | --- | --- | --- | --- | --- | --- | --- | --- |
| VASP | r2scan+rvv10 (spin, 4f in the core) | 500 | Ho2I6 | 47.050 | 4 | −224.04359 |  | 0.0555 |
| VASP | r2scan+rvv10 (4f in the core) | 600 | Ho2I6 | 41.946 | 4 | −224.14514 | 0.015 | 0.0027 |
| VASP | r2scan+rvv10 (4f in the core) | 600 | Ho2I6 | 41.854 | 4 | −224.18281 | 0.009 | 0.0029 |
| VASP | r2scan+rvv10 (4f in the core) | 600 | Ho2I6 | 41.854 | 14 | −224.18326 | 0.004 | 0.0034 |
| VASP | r2scan+rvv10 (spin) | 500 | In2I6 | 41.817 | 10 | −195.37711 |  | 0.0607 |
| VASP | r2scan+rvv10 | 600 | In2I6 | 39.793 | 6 | −195.40604 | 0.001 | 0.0163 |
| VASP | r2scan+rvv10 | 600 | In2I6 | 39.793 | 24 | −195.42696 | −0.045 | 0.0297 |
| VASP | r2scan+rvv10 (spin) | 500 | Ra4I8 | 45.977 | 6 | −475.64024 |  | 0.1343 |
| VASP | r2scan+rvv10 | 600 | Ra4I8 | 44.560 | 5 | −475.71746 | 0.016 | 0.0119 |
| VASP | r2scan+rvv10 | 600 | Ra4I8 | 44.560 | 16 | −475.74414 | −0.025 | 0.0195 |
| VASP | r2scan+rvv10 (spin) | 500 | Ra1I8In2 | 57.382 | 4 | −313.45057 |  | 0.1263 |
| VASP | r2scan+rvv10 | 600 | Ra1I8In2 | 47.388 | 4 | −313.82586 | 0.010 | 0.0277 |
| VASP | r2scan+rvv10 | 600 | Ra1I8In2 | 47.654 | 4 | −313.80471 | −0.018 | 0.0197 |
| VASP | r2scan+rvv10 | 600 | Ra1I8In2 | 47.654 | 16 | −313.83330 | −0.040 | 0.0415 |
| VASP | r2scan+rvv10 (spin) | 500 | Si10O16 | 19.037 | 7 | −242.55733 |  | 0.3786 |
| VASP | r2scan+rvv10 | 600 | Si10O16 | 17.377 | 6 | −242.94639 | 0.182 | 0.3820 |
| VASP | r2scan+rvv10 | 600 | Si10O16 | 17.135 | 7 | −242.96288 | 0.013 | 0.0176 |
| VASP | r2scan+rvv10 | 600 | Si10O16 | 17.135 | 26 | −242.96296 | 0.029 | 0.0174 |
| VASP | r2scan+rvv10 (spin) | 500 | Si12O26 | 24.976 | 4 | −353.94019 |  | 2.5350 |
| VASP | r2scan+rvv10 (spin) | 600 | Si12O26 | 21.095 | 4 | −354.52106 | −0.021 | 0.0153 |
| VASP | r2scan+rvv10 (spin) | 600 | Si12O26 | 21.021 | 4 | −354.52004 | 0.015 | 0.0089 |
| VASP | r2scan+rvv10 | 500 | Si12O26 | 21.021 | 4 | −350.93932 |  | 1.7600 |
| VASP | r2scan+rvv10 (spin) | 500 | Si12O26 | 21.021 | 4 | −354.55559 |  | 0.0163 |
| VASP | r2scan+rvv10 (spin) | 500 | Si12O26 | 21.021 | 4 | −354.55041 |  | 0.0248 |
| VASP | r2scan+rvv10 (spin) | 500 | Si12O26 | 21.021 | 4 | −354.55156 |  | 0.0168 |
| VASP | r2scan+rvv10 (spin) | 500 | Si12O26 | 21.021 | 4 | −354.55292 |  | 0.0174 |
| VASP | r2scan+rvv10 (spin) | 600 | Si12O26 | 21.021 | 13 | −354.52008 | 0.005 | 0.0087 |
| VASP | r2scan+rvv10 (spin) | 500 | Si12O26 | 24.976 | 7 | −353.94159 |  | 2.5230 |
| VASP | r2scan+rvv10 (spin) | 500 | Si12O26 | 24.976 | 7 | −353.94156 |  | 2.5224 |
| VASP | r2scan+rvv10 (spin) | 500 | Si12O26 | 24.976 | 7 | −353.94225 |  | 2.5099 |
| VASP | r2scan+rvv10 (spin) | 500 | Si12O26 | 24.976 | 7 | −353.94192 |  | 2.5092 |
| VASP | r2scan+rvv10 (spin) | 600 | Si12O26 | 21.147 | 4 | −354.51610 | −0.035 | 0.0363 |
| VASP | r2scan+rvv10 (spin) | 600 | Si12O26 | 20.995 | 4 | −354.51567 | 0.025 | 0.0098 |
| VASP | r2scan+rvv10 (spin) | 500 | Si3O6 | 12.652 | 13 | −88.07432 |  | 0.0494 |
| VASP | r2scan+rvv10 | 600 | Si3O6 | 12.206 | 7 | −88.09408 | −0.076 | 0.0245 |
| VASP | r2scan+rvv10 | 600 | Si3O6 | 12.206 | 27 | −88.09413 | −0.070 | 0.0245 |
| VASP | r2scan+rvv10 (spin) | 500 | Si3O6 | 12.651 | 13 | −88.07486 |  | 0.0478 |
| VASP | r2scan+rvv10 | 600 | Si3O6 | 12.202 | 7 | −88.09402 | −0.085 | 0.0252 |
| VASP | r2scan+rvv10 | 600 | Si3O6 | 12.202 | 27 | −88.09409 | −0.089 | 0.0248 |
| VASP | r2scan+rvv10 (spin) | 500 | Si6O12 | 12.727 | 9 | −176.09849 |  | 0.1143 |
| VASP | r2scan+rvv10 | 600 | Si6O12 | 12.127 | 9 | −176.16786 | 0.058 | 0.0093 |
| VASP | r2scan+rvv10 | 600 | Si6O12 | 12.127 | 35 | −176.16774 | 0.034 | 0.0099 |
| VASP | r2scan+rvv10 (spin) | 500 | O4Si4I8 | 39.031 | 6 | −273.46935 |  | 0.1863 |
| VASP | r2scan+rvv10 | 600 | O4Si4I8 | 32.898 | 6 | −273.76348 | 0.021 | 0.0292 |
| VASP | r2scan+rvv10 | 600 | O4Si4I8 | 32.878 | 6 | −273.76329 | −0.003 | 0.0054 |
| VASP | r2scan+rvv10 | 600 | O4Si4I8 | 32.878 | 23 | −273.76558 | −0.013 | 0.0061 |
| VASP | r2scan+rvv10 (spin) | 500 | Ra2Si8O18 | 12.664 | 6 | −388.90891 |  | 0.1863 |
| VASP | r2scan+rvv10 | 600 | Ra2Si8O18 | 12.430 | 6 | −388.95834 | 0.011 | 0.0020 |
| VASP | r2scan+rvv10 | 600 | Ra2Si8O18 | 12.430 | 15 | −388.95882 | −0.016 | 0.0022 |
| VASP | r2scan+rvv10 (spin) | 500 | Ra4I8 | 53.084 | 6 | −474.88338 |  | 0.1291 |
| VASP | r2scan+rvv10 | 600 | Ra4I8 | 51.718 | 4 | −475.04524 | −0.007 | 0.0107 |
| VASP | r2scan+rvv10 | 600 | Ra4I8 | 51.718 | 12 | −475.05089 | −0.015 | 0.0110 |
